# Phonons of PdBr2 in DFT: Na9CaCu9Hg6Pd2Br36

Calculated with VASP (r²SCAN+rVV10) and phonopy.

## The displacements

| Run | Atom | Displacement (Å) | Energy above the undisplaced cell (meV) | Restoring force over displacement (eV/Å²) | Electronic steps |
| --- | --- | --- | --- | --- | --- |
| 1 | Br 1 | 0.0101 0.0117 0.0127 | 1.77 | 8.399 | 9 |
| 2 | Br 1 | −0.0101 0.0117 −0.0127 | 0.85 | 4.345 | 11 |
| 3 | Br 1 | −0.0133 0.0101 0.0110 | 1.02 | 5.134 | 11 |
| 4 | Pd 25 | 0.0101 0.0117 0.0127 | 2.84 | 14.198 | 9 |
| 5 | Pd 25 | −0.0101 0.0117 −0.0127 | 1.65 | 8.237 | 11 |
| 6 | Pd 25 | −0.0133 0.0101 0.0110 | 3.14 | 15.669 | 11 |
| 7 | Br 1 | −0.0101 −0.0117 −0.0127 | 1.48 | 7.819 | 11 |
| 8 | Br 1 | 0.0101 −0.0117 0.0127 | 0.91 | 4.477 | 9 |
| 9 | Br 1 | 0.0133 −0.0101 −0.0110 | 1.08 | 5.315 | 9 |
| 10 | Pd 25 | −0.0101 −0.0117 −0.0127 | 2.84 | 14.201 | 11 |
| 11 | Pd 25 | 0.0101 −0.0117 0.0127 | 1.65 | 8.237 | 11 |
| 12 | Pd 25 | 0.0133 −0.0101 −0.0110 | 3.14 | 15.667 | 11 |

## The run that the report quotes

```
DAV:   3    -0.580135381155E+03    0.48349E-02   -0.14417E-01  5316   0.264E+00    0.106E+00
DAV:   4    -0.580137839281E+03   -0.24581E-02   -0.35106E-02  5752   0.643E-01    0.426E-01
DAV:   5    -0.580137708561E+03    0.13072E-03   -0.39200E-03  5784   0.467E-01    0.995E-02
DAV:   6    -0.580137722987E+03   -0.14426E-04   -0.98569E-04  5680   0.122E-01    0.435E-02
DAV:   7    -0.580137711634E+03    0.11353E-04   -0.77856E-05  5480   0.303E-02    0.275E-02
DAV:   8    -0.580137720155E+03   -0.85215E-05   -0.99959E-06  4760   0.154E-02    0.133E-02
DAV:   9    -0.580137720620E+03   -0.46486E-06   -0.17010E-06  2368   0.114E-02
   1 F= -.58013772E+03 E0= -.58013772E+03  d E =-.153065E-22
```

```
  FREE ENERGIE OF THE ION-ELECTRON SYSTEM (eV)
  ---------------------------------------------------
  free  energy   TOTEN  =      -580.13772062 eV

  energy  without entropy=     -580.13772062  energy(sigma->0) =     -580.13772062
 POSITION                                       TOTAL-FORCE (eV/Angst)
 -----------------------------------------------------------------------------------
     -9.04938     11.06221      4.44396        -0.006381     -0.003807     -0.002382
     -9.04938     14.99333      4.44396        -0.006728     -0.004367     -0.002344
     -3.93270     13.02777     10.85587         0.051307      0.035727      0.084804
     -2.62011      5.16553      4.46030        -0.005663     -0.003751     -0.001101
     -2.62011      9.09665      4.46030        -0.005718     -0.003680     -0.001724
     -2.62011     13.02777      4.46030        -0.006710     -0.004155     -0.003149
     -4.46545      7.13109     -1.27886         0.006518     -0.003463      0.000439
      0.65122      5.16553      5.13305         0.006178     -0.003148      0.001386
      0.65122      9.09665      5.13305         0.006282     -0.003486      0.001371
     -5.77804      7.13109      5.11671         0.007743      0.013971      0.019198
     -5.77804     11.06221      5.11671         0.007527     -0.002674      0.000648
     -5.77804     14.99333      5.11671         0.006470     -0.003295      0.001059
      1.30752      2.69671      1.93527         0.070044      0.045979      0.097873
      1.30752      6.62783      1.93527         0.005906      0.002871      0.000814
     -3.80916      4.66227     -4.47664         0.006263      0.003440      0.000748
     -5.12175      8.59339      1.91893         0.006177      0.003180     -0.000333
     -5.12175     12.52451      1.91893         0.006918      0.003567      0.001383
     -5.12175      4.66227      1.91893         0.006928      0.003472      0.002028
     -8.39308     12.52451      1.24617        -0.006485      0.003587     -0.001231
     -3.27640     10.55895      7.65808        -0.006562      0.003882     -0.001195
     -8.39308      8.59339      1.24617        -0.006141      0.003525     -0.002367
     -1.96381      6.62783      1.26252        -0.006303      0.003757     -0.001502
     -1.96381     10.55895      1.26252        -0.005246      0.004356     -0.001911
     -1.96381      2.69671      1.26252        -0.005417      0.021268      0.016262
      0.01013      1.97723      0.01269        -0.126021     -0.106335     -0.249061
      0.00000      5.89668      0.00000        -0.000282      0.000187      0.001149
      0.00000      9.82780      0.00000        -0.000249      0.000225      0.001121
     -6.42927      7.86224     -0.01634        -0.000211      0.001150     -0.000005
     -1.31259      5.89668      6.39557        -0.000373     -0.000211     -0.000947
     -1.31259      9.82780      6.39557        -0.000363     -0.000201     -0.000963
     -5.77297      7.86224     -3.21413         0.001108     -0.005939      0.019518
     -0.65629      5.89668      3.19778         0.000110      0.000180      0.000049
     -0.65629      9.82780      3.19778        -0.000515     -0.000068      0.000405
     -7.08556      7.86224      3.18144         0.000289     -0.005883      0.019501
     -7.08556     11.79336      3.18144        -0.000542     -0.000019      0.000373
     -1.96888      9.82780      9.59335         0.000142      0.000157      0.000086
 -----------------------------------------------------------------------------------
    total drift:                                0.000163     -0.000540     -0.000234
```

## Frequencies at the wave vectors that the supercell holds, in THz

(−0.333, 0.000, −0.333): 0.88 1.06 1.43 1.63 2.19 2.53 2.81 2.92 3.59 3.90 4.63 5.15 5.29 5.96 6.81 7.25 7.28 7.90

(0.000, 0.500, 0.500): 0.90 0.90 1.28 1.28 1.97 1.97 2.57 2.57 3.26 3.26 5.13 5.13 5.79 5.79 7.06 7.06 7.56 7.56

(−0.333, 0.500, 0.167): 1.23 1.23 1.41 1.41 2.56 2.56 2.64 2.64 3.30 3.30 5.04 5.04 5.78 5.78 7.05 7.05 7.67 7.67
